# Carrier masses: TaVAu2O6, polymorph S6

The nominal charges in TaVAu2O6 are Ta +5, V +5, Au +1 and O -2.

Band edges (VASP, r²SCAN without spin–orbit coupling; interpolated by BoltzTraP2)
| State | Share that it stands for at 300 K | k-points | Valence top (eV) | Conduction bottom (eV) | Gap (eV) | Fit's miss at held-out points (meV) |
| --- | --- | --- | --- | --- | --- | --- |
| S6 | 1.00 | 150 | 5.234 | 6.186 | 0.952 | 1.0 |

Effective masses at 300 K and a net doping of 10¹⁷ per cm³, in mₑ (BoltzTraP2; the conductivity mass is the harmonic mean of three perpendicular axes; k and [u v w], a lattice direction within 8°, refer to the cell that was run, which may be oblique and unlike the conventional one, and directions in round brackets are Cartesian in its frame; ± is the largest change with a tenth of the k-points left out)
| State | Carriers | Edge's character in the run that relaxed the cell | Edge at k | Valleys there, with spin | Band's width (eV) | Conductivity mass | Lightest | Heaviest | Density-of-states mass |
| --- | --- | --- | --- | --- | --- | --- | --- | --- | --- |
| S6 | holes | Au d 66%, O p 16% | (0.5, 0, 0.5) | 2 | 1.65 | 0.625 ± 0.002 | 0.26 along [0 −1 0] | 28 along [0 −1 −2] | 0.97 |
| S6 | electrons | V d 51%, Ta d 16%, O p 12%, Au d 10% | (0.333, 0, −0.25) | 4 | 0.29 | 3.28 ± 0.01 | 1.7 along [0 −1 0] | 12 along [0 −1 −2] | 3.7 |

The undoped crystal, with the gap for atoms at rest widened by 0.72 eV, as the dielectric-dependent hybrid of r²SCAN widens it
| State | T (K) | Gap (eV) | N_c (per cm³) | N_v (per cm³) | Carriers of each kind (per cm³) |
| --- | --- | --- | --- | --- | --- |
| S6 | 300 | 1.67 | 1.8×10²⁰ | 2.4×10¹⁹ | 6.4×10⁵ |
| S6 | 600 | 1.67 | 4.7×10²⁰ | 7.2×10¹⁹ | 1.8×10¹³ |
| S6 | 900 | 1.67 | 9.3×10²⁰ | 1.6×10²⁰ | 8.3×10¹⁵ |

The doped crystal at 300 K with one time between collisions (none for a conductivity mass over 3, and no Hall factor across an axis with such a mass)
| State | Carriers | Hall factor at 10¹⁷, for a field along the lightest, middle and heaviest axes |
| --- | --- | --- |
| S6 | holes | none, none, 1.02 |

No mobility from the Boltzmann equation
For holes: It would need the static permittivity and the elastic constants of this cell from DFT.
For electrons: The electrons' conductivity mass is over 3 electron masses, so they would go only about an atomic spacing between collisions, and band transport doesn't describe them.

Wall time and hardware
VASP, r²SCAN, the density and the bands at 150 k-points, with their fit; 40 atoms; 10506 s on 16 CPUs (AMD EPYC)
BoltzTraP2, four fits of the bands with their transport sums; 40 atoms; 44 s on 4 CPUs (AMD EPYC)
BoltzTraP2, one fit with the sums for the Hall factor; 40 atoms; 40 s on 16 CPUs (Intel Xeon)
